# The study of a defect for S39: CsPoF3

Its other runs
| Program | Run | Functional | Cutoff or basis | Atoms | k-mesh | Charge | Energy (eV) | Levels round the gap (eV) |
| --- | --- | --- | --- | --- | --- | --- | --- | --- |
| VASP | supercell | pbesol | 300 eV | 80 | one point |  | −342.98263 | 1.913 2.183 2.726 3.600 |
| VASP | supercell | pbesol | 300 eV | 80 | one point |  | −343.70828 | 1.952 2.069 2.856 3.691 |
| VASP | supercell | pbesol | 300 eV | 80 | one point |  | −344.05904 | 1.399 1.522 1.850 2.502 |
| VASP | supercell | pbesol | 300 eV | 80 | one point |  | −344.08966 | 1.373 1.513 1.831 2.490 |
| VASP | supercell | pbesol | 300 eV | 80 | one point | +2 | −348.04291 | 0.848 1.440 1.617 2.466 |
| VASP | supercell | pbesol | 300 eV | 80 | one point | +2 | −348.06693 | 0.869 1.441 1.628 2.474 |
| VASP | supercell | pbesol | 300 eV | 80 | one point | -2 | −340.17274 | 1.800 2.074 2.679 3.546 |
| VASP | supercell | pbesol | 300 eV | 80 | one point | -2 | −340.16553 | 1.810 2.084 2.696 3.552 |
| VASP | supercell | pbesol | 300 eV | 80 | one point | -2 | −340.17030 | 1.804 2.076 2.684 3.544 |
| VASP | supercell | pbesol | 300 eV | 80 | one point | -2 | −340.17069 | 1.804 2.077 2.683 3.544 |
| VASP | supercell | pbesol | 300 eV | 80 | one point | -2 | −340.17105 | 1.807 2.080 2.692 3.547 |
| VASP | supercell | pbesol | 300 eV | 80 | one point | -1 | −342.22498 | 1.582 1.876 2.553 3.524; 1.588 1.726 2.022 2.583 |
| VASP | supercell | pbesol | 300 eV | 80 | one point | -1 | −342.22580 | 1.579 1.873 2.557 3.525; 1.586 1.724 2.019 2.588 |
| VASP | supercell | r2scan+rvv10 | 420 eV | 80 | one point |  | −1666.33015 | 1.649 1.940 2.716 3.626 |
| VASP | supercell | r2scan+rvv10 | 420 eV | 80 | one point | -2 | −1660.15333 | 1.569 1.868 2.692 3.615 |
